# The study of a defect in HSE06 for F1-1: K7Na7Tl7Ag7Hg8O18

Its self-consistent runs, the preliminary ones and those for corrections included. Energies and band edges depend on the program, functional, cutoff and k-points. A gap that is reported also takes in k-points off these meshes. Identical rows are listed once. VASP's pressures are less well converged than its energies
| Program | Functional | Cutoff (eV) | Cell | Å³/atom | k-points | Energy (eV) | Band edges on its mesh (eV) | Pressure (GPa) | Largest force (eV/Å) |
| --- | --- | --- | --- | --- | --- | --- | --- | --- | --- |
| Our DFT code | r2scan+rvv10 | 500 | K7Na7Tl7Ag7Hg8O18 | 18.975 | 7 | −275434.98638 | 8.4085 9.3664 | −0.042 | 0.0379 |
| Our DFT code | r2scan+rvv10 | 500 | K7Na7Tl7Ag7Hg8O18 | 18.965 | 13 | −275434.98831 | 8.4257 9.3311 | 0.002 | 0.0094 |
| Our DFT code | r2scan+rvv10 | 500 | K7Na7Tl7Ag7Hg8O18 | 18.965 | 36 | −275434.98845 | 8.4303 9.3059 | 0.002 | 0.0095 |
| Our DFT code | r2scan+rvv10 | 500 | K7Na7Tl7Ag7Hg8O18 | 18.965 | 23 | −275434.98848 | 8.4295 9.3370 | 0.002 | 0.0095 |
| Our DFT code | r2scan (the frozen core as stored) | 500 | K7Na7Tl7Ag7Hg8O18 | 18.965 | 7 | −275508.85408 | 8.4551 9.4146 | 1.148 | 0.0273 |
| Our DFT code | r2scan (the frozen core as stored) | 500 | K7Na7Tl7Ag7Hg8O18 | 18.965 | 23 | −275508.85400 | 8.4661 9.3890 | 1.149 | 0.0274 |
| Our DFT code | r2scan (the frozen core as stored) | 500 | K7Na7Tl7Ag7Hg8O18 | 18.965 | 23 | −275508.85400 | 8.4661 9.3890 |  |  |
| Our DFT code | hse06 (the frozen core as stored) | 500 | K7Na7Tl7Ag7Hg8O18 | 18.965 | 6 | −275200.06144 | 8.2410 9.4444 |  |  |
| Our DFT code | hse06 (U for its start only, the frozen core as stored) | 500 | K7Na7Tl7Ag7Hg8O18 | 18.965 | 6 | −275200.06144 | 8.2410 9.4444 |  |  |
| Our DFT code | r2scan (the frozen core as stored) | 500 | K7Na7Tl7Ag7Hg8O18 | 18.965 | 14 | −275508.85387 | 8.4642 9.3585 | 1.149 | 0.0274 |
| VASP | r2scan | 420 | K7Na7Tl7Ag7Hg8O18 | 18.965 | 14 | −1134.14971 |  | 0.868 | 0.3585 |
| VASP | r2scan+rvv10 | 420 | K7Na7Tl7Ag7Hg8O18 | 18.965 | 14 | −1119.66069 |  | −0.135 | 0.3912 |
| Our DFT code | r2scan | 500 | K7Na7Tl7Ag7Hg8O18 | 18.965 | 7 | −275508.90404 | 8.4557 9.4147 | 1.151 | 0.0273 |
| Our DFT code | r2scan | 500 | K7Na7Tl7Ag7Hg8O18 | 18.965 | 23 | −275508.90396 | 8.4667 9.3892 | 1.152 | 0.0273 |
| Our DFT code | r2scan | 500 | K7Na7Tl7Ag7Hg8O18 | 18.965 | 14 | −275508.90383 | 8.4647 9.3586 |  |  |

Its other runs
| Program | Run | Functional | Cutoff or basis | Atoms | k-mesh | Charge | Energy (eV) | Levels round the gap (eV) |
| --- | --- | --- | --- | --- | --- | --- | --- | --- |
| VASP | supercell | pbesol | 300 eV | 108 | one point |  | −391.30640 | 1.857 1.944 2.720 2.928 |
| VASP | supercell | pbesol | 300 eV | 107 | one point |  | −390.86189 | 1.804 1.897 2.660 2.883 |
| VASP | supercell | pbesol | 300 eV | 107 | one point |  | −390.71772 | 1.777 1.865 2.639 2.815 |
| VASP | supercell | pbesol | 300 eV | 107 | one point |  | −390.22453 | 1.693 1.841 2.181 2.780 |
| VASP | supercell | pbesol | 300 eV | 107 | one point |  | −390.86179 | 1.800 1.895 2.658 2.886 |
| VASP | supercell | pbesol | 300 eV | 107 | one point | +2 | −394.70208 | 1.598 1.840 1.940 2.685 |
| VASP | supercell | pbesol | 300 eV | 107 | one point | +2 | −394.71445 | 1.604 1.823 1.950 2.679 |
| VASP | supercell | pbesol | 300 eV | 107 | one point | -2 | −385.71800 | 1.882 2.483 2.778 2.846 |
| VASP | supercell | pbesol | 300 eV | 107 | one point | -2 | −385.72059 | 1.882 2.479 2.779 2.841 |
| VASP | supercell | pbesol | 300 eV | 107 | one point | -1 | −388.26044 | 1.884 2.556 2.834 2.863; 1.804 1.895 2.616 2.866 |
| VASP | supercell | pbesol | 300 eV | 107 | one point | -1 | −388.26066 | 1.881 2.549 2.831 2.860; 1.802 1.893 2.609 2.865 |
| VASP | supercell | pbesol | 300 eV | 107 | one point | +1 | −392.77978 | 1.787 1.883 2.665 2.894; 1.618 1.823 1.924 2.677 |
| VASP | supercell | pbesol | 300 eV | 107 | one point | +1 | −392.78618 | 1.799 1.898 2.670 2.901; 1.621 1.834 1.942 2.681 |
| VASP | supercell | r2scan+rvv10 | 420 eV | 108 | one point |  | −2239.48173 | 2.020 2.108 3.072 3.272 |
| VASP | supercell | r2scan+rvv10 | 420 eV | 107 | one point |  | −2190.36057 | 1.968 2.067 3.017 3.228 |
| VASP | supercell | hse06 | 420 eV | 107 | one point |  | −438.29151 | 1.766 1.876 3.172 3.372 |
| VASP | supercell | hse06 | 420 eV | 108 | one point |  | −438.15434 | 1.814 1.910 3.218 3.409 |
